# HSE06 under pressure for S42: BeXe5Cl12

Its self-consistent runs, the preliminary ones and those for corrections included. Energies and band edges depend on the cutoff and k-points, and different programs and functionals share no zero. A gap that is reported also takes in k-points off these meshes
| Program | Functional | Cutoff (eV) | Cell | Å³/atom | k-points | Energy (eV) | Band edges on its mesh (eV) | Pressure (GPa) | Largest force (eV/Å) |
| --- | --- | --- | --- | --- | --- | --- | --- | --- | --- |
| Our DFT code | r2scan+rvv10 | 500 | Be2Xe10Cl24 | 35.621 | 20 | −80302.54365 | −0.0659 2.6478 | −0.023 | 0.0008 |
| Our DFT code | r2scan+rvv10 | 500 | Be2Xe10Cl24 | 35.979 | 20 | −80302.53679 | −0.1514 2.5683 | −0.093 | 0.0007 |
| Our DFT code | r2scan+rvv10 | 500 | Be2Xe10Cl24 | 35.979 | 20 | −80302.53893 | −0.1453 2.5788 | −0.082 | 0.0014 |
| Our DFT code | r2scan+rvv10 | 500 | Be2Xe10Cl24 | 35.979 | 20 | −80302.53894 | −0.1462 2.5768 | −0.079 | 0.0009 |
| Our DFT code | r2scan+rvv10 | 500 | Be2Xe10Cl24 | 35.621 | 20 | −80302.54095 | −0.0518 2.6501 | −0.018 | 0.0010 |
| Our DFT code | r2scan+rvv10 | 500 | Be2Xe10Cl24 | 35.621 | 20 | −80302.54190 | −0.0700 2.6475 | −0.021 | 0.0006 |
| Our DFT code | r2scan+rvv10 | 500 | Be2Xe10Cl24 | 35.621 | 20 | −80302.53987 | −0.0642 2.6524 | −0.027 | 0.0010 |
| Our DFT code | r2scan+rvv10 | 500 | Be2Xe10Cl24 | 34.916 | 20 | −80302.53650 | 0.0991 2.7942 | 0.110 | 0.0010 |
| Our DFT code | r2scan+rvv10 | 500 | Be2Xe10Cl24 | 36.341 | 20 | −80302.53093 | −0.2270 2.5051 | −0.137 | 0.0003 |
| Our DFT code | r2scan+rvv10 | 500 | Be2Xe10Cl24 | 34.916 | 20 | −80302.53650 | 0.0994 2.7945 | 0.110 | 0.0009 |
| Our DFT code | r2scan+rvv10 | 500 | Be2Xe10Cl24 | 36.341 | 20 | −80302.53094 | −0.2272 2.5048 | −0.137 | 0.0003 |
| Our DFT code | hse06 | 500 | Be2Xe10Cl24 | 35.621 | 3 | −80149.04794 | −0.7193 3.3644 |  |  |
| Our DFT code | r2scan+rvv10 | 500 | Be2Xe10Cl24 | 34.916 | 7 | −80302.53649 | 0.0983 2.7949 |  |  |
| Our DFT code | r2scan+rvv10 | 500 | Be2Xe10Cl24 | 35.621 | 7 | −80302.54364 | −0.0669 2.6482 |  |  |
| Our DFT code | r2scan+rvv10 | 500 | Be2Xe10Cl24 | 36.341 | 7 | −80302.53093 | −0.2282 2.5051 |  |  |
| Our DFT code | hse06 | 500 | Be2Xe10Cl24 | 34.916 | 3 | −80148.83700 | −0.5654 3.4777 |  |  |
| Our DFT code | hse06 | 500 | Be2Xe10Cl24 | 35.621 | 3 | −80149.03383 | −0.7309 3.3318 |  |  |
| Our DFT code | hse06 | 500 | Be2Xe10Cl24 | 36.341 | 3 | −80149.20876 | −0.8926 3.1890 |  |  |
